# More states and competing phases in DFT: Na13Li5Cu4Ag2Cl24

DFT here is VASP in r²SCAN+rVV10.

AgCl, as DFT relaxed it:
Fm-3m; a 5.501, b 5.501, c 5.501, α 90.0, β 90.0, γ 90.0
Ag 4a 0.000 0.000 0.000
Cl 4b 0.500 0.000 0.000
Ag has 6 Cl at 2.75 Å.

The relaxation of AgCl on the coarser k-mesh, printed by the script:
step  energy/eV  volume/Å³  force/(eV/Å)  pressure/GPa  cycles
   1  -25.82283     42.888             0        -1.427       8
   2  -25.82828     42.036             0        -0.418      12
   3   -25.8289     41.612             0         0.152      11

VASP's OSZICAR for AgCl, on the final 7×7×7 k-mesh:
       N       E                     dE             d eps       ncg     rms          rms(c)
DAV:   1    -0.258388770981E+02   -0.25839E+02   -0.69300E-01  1616   0.733E+00    0.960E-01
DAV:   2    -0.258319065239E+02    0.69706E-02   -0.34863E-02  1920   0.233E+00    0.648E-01
DAV:   3    -0.258307514346E+02    0.11551E-02   -0.31037E-03  1952   0.574E-01    0.261E-01
DAV:   4    -0.258305818717E+02    0.16956E-03   -0.91029E-04  1888   0.461E-01    0.364E-02
DAV:   5    -0.258305673550E+02    0.14517E-04   -0.91339E-05  1968   0.148E-01    0.170E-02
DAV:   6    -0.258305715452E+02   -0.41901E-05   -0.65612E-06  1952   0.157E-02    0.820E-03
DAV:   7    -0.258305732684E+02   -0.17232E-05   -0.80796E-07  1744   0.570E-03    0.143E-03
DAV:   8    -0.258305732794E+02   -0.10985E-07   -0.10670E-07  1184   0.411E-03
   1 F= -.25830573E+02 E0= -.25830573E+02  d E =-.128356E-15

Ag, as DFT relaxed it:
Fm-3m; a 4.077, b 4.077, c 4.077, α 90.0, β 90.0, γ 90.0
Ag 4a 0.000 0.000 0.000
Ag has 12 neighbours at 2.88 Å.

The relaxation of Ag on the coarser k-mesh, printed by the script:
step  energy/eV  volume/Å³  force/(eV/Å)  pressure/GPa  cycles
   1  -18.77805     17.445             0        -3.073       8
   2  -18.78303     16.865             0         0.526      11
   3  -18.78316     16.947             0        -0.042      11

VASP's OSZICAR for Ag, on the final 14×14×14 k-mesh:
       N       E                     dE             d eps       ncg     rms          rms(c)
DAV:   1    -0.187787580766E+02   -0.18779E+02   -0.31800E-01  8416   0.785E+00    0.956E-01
DAV:   2    -0.187648944298E+02    0.13864E-01   -0.16032E-02  7904   0.272E+00    0.458E-01
DAV:   3    -0.187645590212E+02    0.33541E-03   -0.11151E-03  6632   0.341E-01    0.224E-01
DAV:   4    -0.187640733439E+02    0.48568E-03   -0.45088E-04  7256   0.281E-01    0.179E-02
DAV:   5    -0.187640850619E+02   -0.11718E-04   -0.10723E-05  6832   0.247E-02    0.825E-03
DAV:   6    -0.187640863339E+02   -0.12720E-05   -0.80777E-07  6624   0.837E-03    0.156E-03
DAV:   7    -0.187640861601E+02    0.17378E-06   -0.16397E-07  5536   0.361E-03
   1 F= -.18764086E+02 E0= -.18763301E+02  d E =-.157020E-02

LiCuCl2, as DFT relaxed it:
I-42d; a 5.349, b 5.349, c 10.820, α 90.0, β 90.0, γ 90.0
Li 4b 0.000 0.500 0.750
Cu 4a 0.500 0.000 0.750
Cl 8d 0.250 0.754 0.875
Li has 4 Cl at 2.34 Å; Cu has 4 Cl at 2.31 Å.

The relaxation of LiCuCl2 on the coarser k-mesh, printed by the script:
step  energy/eV  volume/Å³  force/(eV/Å)  pressure/GPa  cycles
   1  -62.78921    157.938        0.0048        -0.844      10
   2  -62.79705      154.8        0.0012        -0.089      13

VASP's OSZICAR for LiCuCl2, on the final 5×5×4 k-mesh:
       N       E                     dE             d eps       ncg     rms          rms(c)
DAV:   1    -0.628278211533E+02   -0.62828E+02   -0.15024E+00  2996   0.840E+00    0.288E+00
DAV:   2    -0.628033983466E+02    0.24423E-01   -0.47495E-01  4024   0.930E+00    0.161E+00
DAV:   3    -0.627944286821E+02    0.89697E-02   -0.83013E-02  4212   0.374E+00    0.800E-01
DAV:   4    -0.627968632791E+02   -0.24346E-02   -0.57021E-03  3984   0.497E-01    0.161E-01
DAV:   5    -0.627971381951E+02   -0.27492E-03   -0.11774E-03  4176   0.425E-01    0.747E-02
DAV:   6    -0.627971543833E+02   -0.16188E-04   -0.17562E-04  4232   0.146E-01    0.207E-02
DAV:   7    -0.627971546304E+02   -0.24709E-06   -0.36087E-05  4488   0.488E-02    0.135E-02
DAV:   8    -0.627971589234E+02   -0.42930E-05   -0.22461E-06  1904   0.162E-02    0.543E-03
DAV:   9    -0.627971539444E+02    0.49790E-05   -0.10099E-06  1812   0.661E-03    0.138E-03
DAV:  10    -0.627971535842E+02    0.36023E-06   -0.25286E-07  1784   0.510E-03
   1 F= -.62797154E+02 E0= -.62797154E+02  d E =-.862150E-28

Li3CuCl4, as DFT relaxed it:
R3m; a 3.822, b 3.822, c 37.281, α 90.0, β 90.0, γ 120.0
Li 3a 0.667 0.333 0.082
Li 3a 0.333 0.667 0.167
Li 3a 0.000 0.000 0.251
Cu 3a 0.667 0.333 0.333
Cl 3a 0.000 0.000 0.062
Cl 3a 0.667 0.333 0.145
Cl 3a 0.333 0.667 0.230
Cl 3a 0.000 0.000 0.314
Li has 4 Cl at 2.33–2.36 Å; Cu has 4 Cl at 2.32 Å.

The relaxation of Li3CuCl4 on the coarser k-mesh, printed by the script:
step  energy/eV  volume/Å³  force/(eV/Å)  pressure/GPa  cycles
   1  -59.36071    160.165        0.0584        -0.646      14
   2  -59.36591    156.983         0.062         -0.01      14
   3  -59.36704    157.215        0.0056        -0.104      16

VASP's OSZICAR for Li3CuCl4, on the final 7×7×2 k-mesh:
       N       E                     dE             d eps       ncg     rms          rms(c)
DAV:   1    -0.593613888725E+02   -0.59361E+02   -0.10367E+00  2856   0.751E+00    0.213E+00
DAV:   2    -0.593644071675E+02   -0.30183E-02   -0.59863E-02  3960   0.247E+00    0.131E+00
DAV:   3    -0.593672329946E+02   -0.28258E-02   -0.15422E-02  3736   0.150E+00    0.618E-01
DAV:   4    -0.593681483308E+02   -0.91534E-03   -0.86425E-03  4128   0.114E+00    0.129E-01
DAV:   5    -0.593682294656E+02   -0.81135E-04   -0.61158E-04  3392   0.198E-01    0.638E-02
DAV:   6    -0.593681978687E+02    0.31597E-04   -0.12949E-04  3888   0.829E-02    0.227E-02
DAV:   7    -0.593682274315E+02   -0.29563E-04   -0.21624E-05  3792   0.605E-02    0.120E-02
DAV:   8    -0.593682156371E+02    0.11794E-04   -0.11475E-05  3256   0.354E-02    0.865E-03
DAV:   9    -0.593682128351E+02    0.28019E-05   -0.41157E-06  3088   0.245E-02    0.282E-03
DAV:  10    -0.593682127271E+02    0.10802E-06   -0.54811E-06  2888   0.127E-02
   1 F= -.59368213E+02 E0= -.59368213E+02  d E =-.320076E-39

Li2CuCl3, as DFT relaxed it:
Imm2; a 3.831, b 11.430, c 5.359, α 90.0, β 90.0, γ 90.0
Li 4d 0.500 0.666 0.753
Cu 2b 0.500 0.000 0.750
Cl 2a 0.000 0.000 0.995
Cl 4d 0.000 0.666 0.003
Li has 4 Cl at 2.34–2.35 Å; Cu has 4 Cl at 2.32 Å.

The relaxation of Li2CuCl3 on the coarser k-mesh, printed by the script:
step  energy/eV  volume/Å³  force/(eV/Å)  pressure/GPa  cycles
   1  -45.37275    119.955        0.0193        -0.778      12
   2  -45.37885    117.571        0.0226         -0.09      12
   3   -45.3792    117.324        0.0033          -0.1      13

VASP's OSZICAR for Li2CuCl3, on the final 6×5×4 k-mesh:
       N       E                     dE             d eps       ncg     rms          rms(c)
DAV:   1    -0.453876730950E+02   -0.45388E+02   -0.97925E-01  3760   0.771E+00    0.220E+00
DAV:   2    -0.453797932725E+02    0.78798E-02   -0.19086E-01  5296   0.559E+00    0.124E+00
DAV:   3    -0.453775376736E+02    0.22556E-02   -0.42903E-02  5008   0.266E+00    0.725E-01
DAV:   4    -0.453792564785E+02   -0.17188E-02   -0.48004E-03  5416   0.722E-01    0.114E-01
DAV:   5    -0.453794870773E+02   -0.23060E-03   -0.45581E-04  5000   0.170E-01    0.602E-02
DAV:   6    -0.453795213076E+02   -0.34230E-04   -0.61974E-05  6000   0.689E-02    0.297E-02
DAV:   7    -0.453795515930E+02   -0.30285E-04   -0.21249E-05  5176   0.280E-02    0.114E-02
DAV:   8    -0.453795649336E+02   -0.13341E-04   -0.18839E-06  3104   0.157E-02    0.315E-03
DAV:   9    -0.453795627196E+02    0.22139E-05   -0.50135E-07  2952   0.590E-03    0.116E-03
DAV:  10    -0.453795631416E+02   -0.42198E-06   -0.14719E-07  2848   0.447E-03
   1 F= -.45379563E+02 E0= -.45379563E+02  d E =-.215198E-34

Li4CuCl5, as DFT relaxed it:
R3m; a 3.827, b 3.827, c 46.670, α 90.0, β 90.0, γ 120.0
Li 3a 0.333 0.667 0.116
Li 3a 0.667 0.333 0.183
Li 3a 0.000 0.000 0.250
Li 3a 0.333 0.667 0.318
Cu 3a 0.000 0.000 0.050
Cl 3a 0.000 0.000 0.001
Cl 3a 0.333 0.667 0.066
Cl 3a 0.667 0.333 0.133
Cl 3a 0.000 0.000 0.200
Cl 3a 0.333 0.667 0.267
Li has 4 Cl at 2.33–2.36 Å; Cu has 4 Cl at 2.32 Å.

The relaxation of Li4CuCl5 on the coarser k-mesh, printed by the script:
step  energy/eV  volume/Å³  force/(eV/Å)  pressure/GPa  cycles
   1  -73.34425    200.994        0.0828        -0.629      10
   2  -73.35048    197.001        0.0875        -0.018      13
   3  -73.35287    197.273        0.0165        -0.108      14

VASP's OSZICAR for Li4CuCl5, on the final 7×7×2 k-mesh:
       N       E                     dE             d eps       ncg     rms          rms(c)
DAV:   1    -0.733533625211E+02   -0.73353E+02   -0.14638E+00  3240   0.866E+00    0.271E+00
DAV:   2    -0.733500481559E+02    0.33144E-02   -0.15058E-01  4656   0.396E+00    0.149E+00
DAV:   3    -0.733520561740E+02   -0.20080E-02   -0.52883E-02  4252   0.232E+00    0.859E-01
DAV:   4    -0.733534766608E+02   -0.14205E-02   -0.11887E-02  4408   0.112E+00    0.125E-01
DAV:   5    -0.733538875074E+02   -0.41085E-03   -0.54559E-04  4004   0.119E-01    0.769E-02
DAV:   6    -0.733539169020E+02   -0.29395E-04   -0.20837E-04  4400   0.123E-01    0.303E-02
DAV:   7    -0.733540123403E+02   -0.95438E-04   -0.59293E-05  4084   0.659E-02    0.155E-02
DAV:   8    -0.733540272554E+02   -0.14915E-04   -0.86861E-06  2680   0.313E-02    0.423E-03
DAV:   9    -0.733540415097E+02   -0.14254E-04   -0.13051E-06  2352   0.107E-02    0.149E-03
DAV:  10    -0.733540418897E+02   -0.38005E-06   -0.85238E-07  2064   0.594E-03
   1 F= -.73354042E+02 E0= -.73354042E+02  d E =-.118222E-44

NaAg5Cl6, as DFT relaxed it:
C2/m; a 6.744, b 11.686, c 6.744, α 90.0, β 109.4, γ 90.0
Na 2a 0.000 0.000 0.000
Ag 4h 0.000 0.166 0.500
Ag 4g 0.000 0.333 0.000
Ag 2d 0.500 0.000 0.500
Cl 8j 0.251 0.333 0.749
Cl 4i 0.748 0.000 0.249
Na has 6 Cl at 2.76 Å; Ag has 6 Cl at 2.74–2.76 Å.

The relaxation of NaAg5Cl6 on the coarser k-mesh, printed by the script:
step   energy/eV  volume/Å³  force/(eV/Å)  pressure/GPa  cycles
   1  -142.36347    259.675        0.0535        -1.518       9
   2  -142.40088    254.516        0.0481        -0.612      11
   3  -142.41016    250.666        0.0269         0.158      12
   4  -142.41044    250.642        0.0147         0.169      13

VASP's OSZICAR for NaAg5Cl6, on the final 4×4×4 k-mesh:
       N       E                     dE             d eps       ncg     rms          rms(c)
DAV:   1    -0.142418751363E+03   -0.14242E+03   -0.33861E+00  5308   0.112E+01    0.227E+00
DAV:   2    -0.142412397206E+03    0.63542E-02   -0.20728E-01  7176   0.500E+00    0.151E+00
DAV:   3    -0.142411956308E+03    0.44090E-03   -0.32761E-02  6932   0.145E+00    0.470E-01
DAV:   4    -0.142411549248E+03    0.40706E-03   -0.85895E-03  6512   0.123E+00    0.136E-01
DAV:   5    -0.142411333512E+03    0.21574E-03   -0.80188E-04  6796   0.351E-01    0.317E-02
DAV:   6    -0.142411301202E+03    0.32311E-04   -0.19946E-04  7240   0.133E-01    0.226E-02
DAV:   7    -0.142411291193E+03    0.10008E-04   -0.12330E-05  4552   0.424E-02    0.708E-03
DAV:   8    -0.142411288010E+03    0.31830E-05   -0.99310E-06  3832   0.183E-02
   1 F= -.14241129E+03 E0= -.14241129E+03  d E =-.442803E-76

Na4AgCl5, as DFT relaxed it:
Immm; a 3.926, b 5.534, c 19.549, α 90.0, β 90.0, γ 90.0
Na 4i 0.500 0.500 0.901
Na 4i 0.000 0.000 0.800
Ag 2a 0.000 0.000 0.000
Cl 4j 0.500 0.000 0.700
Cl 4j 0.000 0.500 0.600
Cl 2d 0.000 0.500 0.000
Na has 6 Cl at 2.76–2.78 Å; Ag has 6 Cl at 2.77 Å.

The relaxation of Na4AgCl5 on the coarser k-mesh, printed by the script:
step  energy/eV  volume/Å³  force/(eV/Å)  pressure/GPa  cycles
   1  -79.01771    219.529        0.0241        -0.936      14
   2  -79.03747    215.168        0.0194        -0.313      10
   3  -79.04109    212.373        0.0058         0.126      12

VASP's OSZICAR for Na4AgCl5, on the final 6×5×3 k-mesh:
       N       E                     dE             d eps       ncg     rms          rms(c)
DAV:   1    -0.790684274265E+02   -0.79068E+02   -0.22400E+00  6144   0.127E+01    0.200E+00
DAV:   2    -0.790477470304E+02    0.20680E-01   -0.20470E-01  7008   0.713E+00    0.139E+00
DAV:   3    -0.790440343586E+02    0.37127E-02   -0.56049E-02  6480   0.264E+00    0.529E-01
DAV:   4    -0.790431477274E+02    0.88663E-03   -0.12816E-02  6968   0.136E+00    0.163E-01
DAV:   5    -0.790424741139E+02    0.67361E-03   -0.10671E-03  7104   0.388E-01    0.616E-02
DAV:   6    -0.790420656487E+02    0.40847E-03   -0.46059E-04  7648   0.346E-01    0.389E-02
DAV:   7    -0.790419560590E+02    0.10959E-03   -0.17412E-04  6616   0.159E-01    0.109E-02
DAV:   8    -0.790419269090E+02    0.29150E-04   -0.42432E-05  6072   0.575E-02    0.891E-03
DAV:   9    -0.790419367229E+02   -0.98139E-05   -0.12737E-05  5208   0.443E-02    0.357E-03
DAV:  10    -0.790419391430E+02   -0.24200E-05   -0.94776E-06  5224   0.179E-02
   1 F= -.79041939E+02 E0= -.79041939E+02  d E =-.527929E-17

Na5AgCl6, as DFT relaxed it:
C2/m; a 6.784, b 11.755, c 6.783, α 90.0, β 109.4, γ 90.0
Na 4h 0.000 0.165 0.500
Na 4g 0.000 0.333 0.000
Na 2d 0.500 0.000 0.500
Ag 2a 0.000 0.000 0.000
Cl 8j 0.750 0.333 0.251
Cl 4i 0.251 0.000 0.750
Na has 6 Cl at 2.76–2.77 Å; Ag has 6 Cl at 2.77–2.78 Å.

The relaxation of Na5AgCl6 on the coarser k-mesh, printed by the script:
step  energy/eV  volume/Å³  force/(eV/Å)  pressure/GPa  cycles
   1  -92.31418    263.386        0.0136        -0.856      13
   2  -92.33619    258.153        0.0179        -0.246      11
   3  -92.34026    255.014        0.0083         0.136      11

VASP's OSZICAR for Na5AgCl6, on the final 4×4×4 k-mesh:
       N       E                     dE             d eps       ncg     rms          rms(c)
DAV:   1    -0.923674622147E+02   -0.92367E+02   -0.25112E+00  4232   0.112E+01    0.221E+00
DAV:   2    -0.923420792148E+02    0.25383E-01   -0.17488E-01  5064   0.641E+00    0.139E+00
DAV:   3    -0.923424152533E+02   -0.33604E-03   -0.53544E-02  5020   0.213E+00    0.429E-01
DAV:   4    -0.923413919136E+02    0.10233E-02   -0.12099E-02  4648   0.151E+00    0.173E-01
DAV:   5    -0.923407373683E+02    0.65455E-03   -0.12628E-03  4668   0.511E-01    0.395E-02
DAV:   6    -0.923405435535E+02    0.19381E-03   -0.30060E-04  5400   0.139E-01    0.204E-02
DAV:   7    -0.923404644003E+02    0.79153E-04   -0.13851E-05  3776   0.346E-02    0.108E-02
DAV:   8    -0.923404012237E+02    0.63177E-04   -0.21703E-06  2616   0.153E-02    0.206E-03
DAV:   9    -0.923403877947E+02    0.13429E-04   -0.14675E-06  2172   0.104E-02    0.706E-04
DAV:  10    -0.923403853788E+02    0.24158E-05   -0.71065E-07  2096   0.102E-02
   1 F= -.92340385E+02 E0= -.92340385E+02  d E =-.819893E-11
